# Local structure and the atoms' vibrations: Ba3Ta4Ga13, polymorph S2

Ba3Ta4Ga13 is treated as an alloy, with no charges.

Local structure and the atoms' vibrations of polymorph S2: near contacts, from the learned potential's harmonic phonons
| Pair | Contacts in the primitive cell | Mean length (Å) | Static variance (Å²) | Thermal σ² at 20 K (Å²) | At 300 K | Range of lengths (Å) | Range of σ² at 300 K |
| --- | --- | --- | --- | --- | --- | --- | --- |
| Ga–Ga | 63 | 2.777 | 0.0101 | 0.0035 | 0.0128 | 2.564 to 2.975 | 0.0070 to 0.0262 |
| Ba–Ga | 78 | 3.545 | 0.0411 | 0.0036 | 0.0174 | 3.185 to 4.173 | 0.0083 to 0.0362 |
| Ta–Ga from 2.62 Å | 55 | 2.832 | 0.0117 | 0.0021 | 0.0063 | 2.620 to 3.044 | 0.0039 to 0.0107 |
| Ta–Ga from 3.45 Å | 2 | 3.447 | 0.0000 | 0.0054 | 0.0377 | 3.447 to 3.447 | 0.0377 to 0.0377 |
| Ba–Ba from 3.78 Å | 8 | 3.818 | 0.0008 | 0.0029 | 0.0151 | 3.784 to 3.861 | 0.0136 to 0.0172 |
| Ba–Ba from 4.24 Å | 2 | 4.238 | 0.0000 | 0.0032 | 0.0182 | 4.238 to 4.238 | 0.0182 to 0.0182 |
| Ba–Ba from 4.49 Å | 1 | 4.485 | 0.0000 | 0.0037 | 0.0233 | 4.485 to 4.485 | 0.0233 to 0.0233 |
| Ta–Ta | 20 | 2.940 | 0.0010 | 0.0014 | 0.0050 | 2.899 to 2.989 | 0.0046 to 0.0059 |

The atoms' vibrations in S2, where β is the reduced partition function ratio for a nominal isotope one unit heavier than the element's mean mass
| Element | Kinetic energy at 300 K (meV) | Mean force constant (N/m) | 1000 ln β per mass unit at 300 K | At 600 K |
| --- | --- | --- | --- | --- |
| Ga | 40.28 | 84 | 0.82 | 0.21 |
| Ba | 39.37 | 64 | 0.16 | 0.04 |
| Ta | 40.18 | 203 | 0.30 | 0.08 |

Limits and warnings
The motion is harmonic, so the peaks are symmetric. These values have no error bar of their own.

Wall time and hardware
The phonons, the pair distributions and the neutron spectra together, in the learned potential, for S2 (40 atoms in the cell): 57 s on one H100 and 20 CPU cores, both shared with up to five other calculations.
